# A search for the first reaction for F1-1: SrNb5Pt3

Its self-consistent runs, the preliminary ones and those for corrections included. Energies and band edges depend on the cutoff and k-points, and different programs and functionals share no zero
| Program | Functional | Cutoff (eV) | Cell | Å³/atom | k-points | Energy (eV) | Pressure (GPa) | Largest force (eV/Å) |
| --- | --- | --- | --- | --- | --- | --- | --- | --- |
| VASP | r2scan+rvv10 (spin) | 500 | Nb6Pt2 | 17.284 | 6 | −261.27326 |  | 0.0000 |
| VASP | r2scan+rvv10 | 600 | Nb6Pt2 | 17.170 | 8 | −261.38094 | 0.097 | 0.0000 |
| VASP | r2scan+rvv10 (spin) | 500 | Nb6Pt2 | 17.170 | 19 | −261.22755 |  | 0.0000 |
| VASP | r2scan+rvv10 | 500 | Nb6Pt2 | 17.170 | 19 | −261.22755 |  | 0.0000 |
| VASP | r2scan+rvv10 | 600 | Nb6Pt2 | 17.170 | 28 | −261.33000 | 0.019 | 0.0000 |
| VASP | r2scan+rvv10 (spin) | 500 | Nb1Pt1 | 16.239 | 24 | −78.33427 |  | 0.0000 |
| VASP | r2scan+rvv10 | 600 | Nb1Pt1 | 16.021 | 72 | −78.41189 | 0.165 | 0.0000 |
| VASP | r2scan+rvv10 (spin) | 500 | Nb1Pt1 | 16.021 | 126 | −78.39079 |  | 0.0000 |
| VASP | r2scan+rvv10 | 500 | Nb1Pt1 | 16.021 | 126 | −78.39079 |  | 0.0000 |
| VASP | r2scan+rvv10 | 600 | Nb1Pt1 | 16.021 | 312 | −78.41204 | 0.309 | 0.0000 |
| VASP | r2scan+rvv10 (spin) | 500 | Sr9Pt6 | 29.553 | 4 | −493.88425 |  | 0.1117 |
| VASP | r2scan+rvv10 | 600 | Sr9Pt6 | 29.251 | 6 | −494.07357 | −0.004 | 0.0095 |
| VASP | r2scan+rvv10 (spin) | 500 | Sr9Pt6 | 29.251 | 14 | −494.00170 |  | 0.0333 |
| VASP | r2scan+rvv10 | 500 | Sr9Pt6 | 29.251 | 14 | −494.00170 |  | 0.0327 |
| VASP | r2scan+rvv10 | 600 | Sr9Pt6 | 29.251 | 23 | −494.04444 | −0.077 | 0.0365 |
| VASP | r2scan+rvv10 | 600 | C1O2 | 650.000 | 1 | −25.19197 | −0.000 | 0.0070 |
| VASP | r2scan+rvv10 | 600 | C1O2 | 650.000 | 1 | −25.19197 | −0.000 | 0.0072 |
| VASP | r2scan+rvv10 (spin) | 500 | C4O8 | 17.268 | 4 | −101.83379 |  | 0.3835 |
| VASP | r2scan+rvv10 | 600 | C4O8 | 13.412 | 4 | −102.13508 | −0.073 | 0.0234 |
| VASP | r2scan+rvv10 | 600 | C4O8 | 13.446 | 4 | −102.13466 | −0.009 | 0.0006 |
| VASP | r2scan+rvv10 | 600 | C4O8 | 13.446 | 15 | −102.13500 | −0.185 | 0.0004 |
| VASP | r2scan+rvv10 (spin) | 500 | C4O8 | 14.733 | 6 | −102.00402 |  | 0.3249 |
| VASP | r2scan+rvv10 | 600 | C4O8 | 13.441 | 4 | −102.13432 | −0.038 | 0.0099 |
| VASP | r2scan+rvv10 | 600 | C4O8 | 13.441 | 15 | −102.13514 | −0.208 | 0.0097 |
| VASP | r2scan+rvv10 (spin) | 500 | C2O4 | 14.759 | 18 | −50.96311 |  | 0.3321 |
| VASP | r2scan+rvv10 | 600 | C2O4 | 13.429 | 15 | −51.01568 | −0.078 | 0.0307 |
| VASP | r2scan+rvv10 | 600 | C2O4 | 13.429 | 60 | −51.01582 | −0.233 | 0.0301 |
| VASP | r2scan+rvv10 (spin) | 500 | Nb8C4 | 14.101 | 12 | −254.06434 |  | 0.1716 |
| VASP | r2scan+rvv10 | 600 | Nb8C4 | 14.013 | 18 | −254.21479 | −0.011 | 0.0026 |
| VASP | r2scan+rvv10 (spin) | 500 | Nb8C4 | 14.013 | 36 | −254.08543 |  | 0.0355 |
| VASP | r2scan+rvv10 | 500 | Nb8C4 | 14.013 | 36 | −254.08544 |  | 0.0362 |
| VASP | r2scan+rvv10 | 600 | Nb8C4 | 14.013 | 64 | −254.19465 | 0.044 | 0.0588 |
| VASP | r2scan+rvv10 (spin) | 500 | Sr1O1 | 17.213 | 10 | −31.40362 |  | 0.0000 |
| VASP | r2scan+rvv10 | 600 | Sr1O1 | 16.991 | 10 | −31.40399 | 0.029 | 0.0000 |
| VASP | r2scan+rvv10 | 600 | Sr1O1 | 16.991 | 29 | −31.40436 | 0.030 | 0.0000 |
| VASP | r2scan+rvv10 (spin) | 500 | Nb20Pt10 | 17.043 | 6 | −1045.01564 |  | 0.1925 |
| VASP | r2scan+rvv10 | 600 | Nb20Pt10 | 16.871 | 8 | −1045.37126 | −0.034 | 0.0047 |
| VASP | r2scan+rvv10 (spin) | 500 | Nb20Pt10 | 16.871 | 12 | −1044.99186 |  | 0.0403 |
| VASP | r2scan+rvv10 | 500 | Nb20Pt10 | 16.871 | 12 | −1044.99196 |  | 0.0407 |
| VASP | r2scan+rvv10 | 600 | Nb20Pt10 | 16.871 | 18 | −1045.25847 | 0.081 | 0.0257 |
| VASP | r2scan+rvv10 (spin) | 500 | Sr2Pt2 | 27.781 | 12 | −144.58186 |  | 0.0000 |
| VASP | r2scan+rvv10 | 600 | Sr2Pt2 | 27.091 | 15 | −144.62365 | 0.020 | 0.0000 |
| VASP | r2scan+rvv10 (spin) | 500 | Sr2Pt2 | 27.091 | 32 | −144.64030 |  | 0.0000 |
| VASP | r2scan+rvv10 | 500 | Sr2Pt2 | 27.091 | 32 | −144.64031 |  | 0.0000 |
| VASP | r2scan+rvv10 | 600 | Sr2Pt2 | 27.091 | 96 | −144.65032 | −0.234 | 0.0000 |
| VASP | r2scan+rvv10 | 600 | Sr2Pt2 | 27.122 | 96 | −144.66160 | 0.014 | 0.0000 |
